# A shear to the peak of the stress for F1-1: CsRbTlCoCl6

Its self-consistent runs, the preliminary ones and those for corrections included. Energies and band edges depend on the program, functional, cutoff and k-points. A gap that is reported also takes in k-points off these meshes
| Program | Functional | Cutoff (eV) | Cell | Å³/atom | k-points | Energy (eV) | Band edges on its mesh (eV) | Pressure (GPa) | Largest force (eV/Å) |
| --- | --- | --- | --- | --- | --- | --- | --- | --- | --- |
| Our DFT code | r2scan+rvv10 (spin) | 500 | Cs4Rb4Tl4Co4Cl24 | 29.682 | 7 | −128235.52864 | 3.4946 4.7557 | 0.011 | 0.0326 |
| Our DFT code | r2scan+rvv10 (spin) | 500 | Cs4Rb4Tl4Co4Cl24 | 29.655 | 7 | −128235.53154 | 3.4938 4.7776 | −0.000 | 0.0013 |
| Our DFT code | r2scan+rvv10 (spin) | 500 | Cs4Rb4Tl4Co4Cl24 | 29.655 | 19 | −128235.53160 | 3.4997 4.7776 | −0.000 | 0.0013 |
| Our DFT code | r2scan+rvv10 (spin) | 500 | Cs4Rb4Tl4Co4Cl24 | 29.655 | 10 | −128235.52957 | 3.5025 4.7785 | −0.013 | 0.0007 |
| Our DFT code | r2scan+rvv10 (spin) | 500 | Cs4Rb4Tl4Co4Cl24 | 29.951 | 10 | −128235.52167 | 3.4103 4.6778 | −0.160 | 0.0013 |
| Our DFT code | r2scan+rvv10 (spin) | 500 | Cs4Rb4Tl4Co4Cl24 | 29.951 | 10 | −128235.51819 | 3.4094 4.6920 | −0.180 | 0.0017 |
| Our DFT code | r2scan+rvv10 (spin) | 500 | Cs4Rb4Tl4Co4Cl24 | 29.951 | 10 | −128235.51643 | 3.4109 4.7030 | −0.185 | 0.0013 |
| Our DFT code | r2scan+rvv10 (spin) | 500 | Cs4Rb4Tl4Co4Cl24 | 29.655 | 10 | −128235.52724 | 3.5021 4.7788 | −0.020 | 0.0018 |
| Our DFT code | r2scan+rvv10 (spin) | 500 | Cs4Rb4Tl4Co4Cl24 | 29.655 | 10 | −128235.52422 | 3.5017 4.7789 | −0.013 | 0.0010 |
| Our DFT code | r2scan+rvv10 (spin) | 500 | Cs4Rb4Tl4Co4Cl24 | 29.635 | 10 | −128235.53024 | 3.5088 4.7812 | −0.000 | 0.0013 |
| Our DFT code | r2scan+rvv10 (spin) | 500 | Cs4Rb4Tl4Co4Cl24 | 29.575 | 10 | −128235.50059 | 3.5473 4.7980 | 0.003 | 0.0015 |
| Our DFT code | r2scan+rvv10 (spin) | 500 | Cs4Rb4Tl4Co4Cl24 | 29.580 | 10 | −128235.50100 | 3.5460 4.7987 | −0.001 | 0.0012 |
| Our DFT code | r2scan+rvv10 (spin) | 500 | Cs4Rb4Tl4Co4Cl24 | 29.506 | 10 | −128235.36034 | 3.5964 4.8394 | 0.031 | 0.0013 |
| Our DFT code | r2scan+rvv10 (spin) | 500 | Cs4Rb4Tl4Co4Cl24 | 29.554 | 10 | −128235.36271 | 3.5823 4.8303 | −0.003 | 0.0019 |
| Our DFT code | r2scan+rvv10 (spin) | 500 | Cs4Rb4Tl4Co4Cl24 | 29.546 | 10 | −128235.36253 | 3.5846 4.8340 | 0.001 | 0.0011 |
| Our DFT code | r2scan+rvv10 (spin) | 500 | Cs4Rb4Tl4Co4Cl24 | 29.513 | 10 | −128235.08087 | 3.6210 4.8756 | 0.057 | 0.0017 |
| Our DFT code | r2scan+rvv10 (spin) | 500 | Cs4Rb4Tl4Co4Cl24 | 29.618 | 10 | −128235.08710 | 3.5879 4.8461 | 0.001 | 0.0021 |
| Our DFT code | r2scan+rvv10 (spin) | 500 | Cs4Rb4Tl4Co4Cl24 | 29.621 | 10 | −128235.08653 | 3.5873 4.8473 | −0.003 | 0.0013 |
| Our DFT code | r2scan+rvv10 (spin) | 500 | Cs4Rb4Tl4Co4Cl24 | 29.695 | 10 | −128234.67870 | 3.5879 4.8587 | 0.050 | 0.0026 |
| Our DFT code | r2scan+rvv10 (spin) | 500 | Cs4Rb4Tl4Co4Cl24 | 29.775 | 10 | −128234.68602 | 3.5640 4.8365 | 0.012 | 0.0017 |
| Our DFT code | r2scan+rvv10 (spin) | 500 | Cs4Rb4Tl4Co4Cl24 | 29.799 | 10 | −128234.68724 | 3.5569 4.8301 | 0.001 | 0.0020 |
| Our DFT code | r2scan+rvv10 (spin) | 500 | Cs4Rb4Tl4Co4Cl24 | 29.974 | 10 | −128234.18569 | 3.5303 4.8091 | 0.068 | 0.0013 |
| Our DFT code | r2scan+rvv10 (spin) | 500 | Cs4Rb4Tl4Co4Cl24 | 30.101 | 10 | −128234.19835 | 3.4938 4.7726 | 0.021 | 0.0008 |
| Our DFT code | r2scan+rvv10 (spin) | 500 | Cs4Rb4Tl4Co4Cl24 | 30.154 | 10 | −128234.20126 | 3.4787 4.7586 | 0.000 | 0.0019 |
| Our DFT code | r2scan+rvv10 (spin) | 500 | Cs4Rb4Tl4Co4Cl24 | 30.503 | 10 | −128233.68094 | 3.4038 4.6638 | 0.092 | 0.0012 |
| Our DFT code | r2scan+rvv10 (spin) | 500 | Cs4Rb4Tl4Co4Cl24 | 30.730 | 10 | −128233.70164 | 3.3432 4.5997 | 0.020 | 0.0014 |
| Our DFT code | r2scan+rvv10 (spin) | 500 | Cs4Rb4Tl4Co4Cl24 | 30.790 | 10 | −128233.70353 | 3.3269 4.5830 | 0.001 | 0.0015 |
| Our DFT code | r2scan+rvv10 (spin) | 500 | Cs4Rb4Tl4Co4Cl24 | 29.977 | 10 | −128234.45278 | 3.5164 4.7958 | −0.009 | 0.0009 |
| Our DFT code | r2scan+rvv10 (spin) | 500 | Cs4Rb4Tl4Co4Cl24 | 29.964 | 10 | −128234.45264 | 3.5200 4.7994 | −0.002 | 0.0017 |
| Our DFT code | r2scan+rvv10 (spin) | 500 | Cs4Rb4Tl4Co4Cl24 | 30.474 | 10 | −128233.94892 | 3.4018 4.6720 | −0.019 | 0.0009 |
| Our DFT code | r2scan+rvv10 (spin) | 500 | Cs4Rb4Tl4Co4Cl24 | 30.425 | 10 | −128233.94612 | 3.4156 4.6859 | 0.001 | 0.0019 |
| Our DFT code | r2scan+rvv10 (spin) | 500 | Cs4Rb4Tl4Co4Cl24 | 30.608 | 10 | −128233.82322 | 3.3712 4.6349 | −0.004 | 0.0011 |
